# A comparison of methods: Al5Bi2Cl21 (part 2 of 2)

The nominal charges in Al5Bi2Cl21 are Al +3, Bi +3 and Cl -1.

VASP's OUTCAR for polymorph S467, relaxed in r2SCAN+D4
  FREE ENERGIE OF THE ION-ELECTRON SYSTEM (eV)
  ---------------------------------------------------
  free  energy   TOTEN  =      -647.33607831 eV
  energy  without entropy=     -647.33607831  energy(sigma->0) =     -647.33607831
  Edisp (eV):   -4.64866
  in kB      -0.37781    -0.45875    -0.31193    -0.04845    -0.00939    -0.07519
  external pressure =       -0.38 kB  Pullay stress =        0.00 kB
 VOLUME and BASIS-vectors are now :
 -----------------------------------------------------------------------------
  energy-cutoff  :      600.00
  volume of cell :     1445.01
      direct lattice vectors                 reciprocal lattice vectors
    10.579203689 -0.008598541 -0.006864875     0.094495932 -0.004504375 -0.039265360
     0.622600124 12.525202981  0.061503880     0.000040559  0.080022266 -0.037727365
     4.785917841  5.149262677 10.927075749     0.000059138 -0.000453241  0.091703476
  length of vectors
    10.579209411 12.540818289 12.993109717     0.102428214  0.088469875  0.091704615

VASP's OUTCAR for polymorph S467, relaxed in r2SCAN+rVV10
  FREE ENERGIE OF THE ION-ELECTRON SYSTEM (eV)
  ---------------------------------------------------
  free  energy   TOTEN  =      -630.45057537 eV
  energy  without entropy=     -630.45057537  energy(sigma->0) =     -630.45057537
  in kB       0.05725    -0.00995     0.13964    -0.00336    -0.04457    -0.00476
  external pressure =        0.06 kB  Pullay stress =        0.00 kB
 VOLUME and BASIS-vectors are now :
 -----------------------------------------------------------------------------
  energy-cutoff  :      600.00
  volume of cell :     1414.67
      direct lattice vectors                 reciprocal lattice vectors
    10.538276027  0.012384783 -0.151127352     0.094308922 -0.005073289 -0.041087095
     0.613986980 12.443401471 -0.127157374    -0.000646119  0.080002349 -0.038498452
     4.926428797  5.173878953 10.668985002     0.001328196  0.000881637  0.092688785
  length of vectors
    10.539366892 12.459188945 12.840014216     0.102995438  0.088785833  0.092702493

VASP's OUTCAR for polymorph S457, relaxed in r2SCAN+D3(BJ)
  FREE ENERGIE OF THE ION-ELECTRON SYSTEM (eV)
  ---------------------------------------------------
  free  energy   TOTEN  =      -648.11801605 eV
  energy  without entropy=     -648.11801605  energy(sigma->0) =     -648.11801605
 Edisp (eV)   -5.56792
  in kB      -0.33659    -0.24274    -0.27335    -0.01993    -0.03268     0.01001
  external pressure =       -0.28 kB  Pullay stress =        0.00 kB
 VOLUME and BASIS-vectors are now :
 -----------------------------------------------------------------------------
  energy-cutoff  :      600.00
  volume of cell :     1406.14
      direct lattice vectors                 reciprocal lattice vectors
    10.360921600 -0.009221479 -0.007949830     0.096544207  0.003669701  0.031839906
    -0.453101041 12.157351864 -0.027310527     0.000099963  0.082336596  0.034773313
    -3.506881186 -4.716155714 11.177041468     0.000068913  0.000203795  0.089576728
  length of vectors
    10.360928753 12.165823061 12.628008408     0.101725268  0.089378456  0.089576986

VASP's OUTCAR for polymorph S457, relaxed in r2SCAN+D4
  FREE ENERGIE OF THE ION-ELECTRON SYSTEM (eV)
  ---------------------------------------------------
  free  energy   TOTEN  =      -647.32457569 eV
  energy  without entropy=     -647.32457569  energy(sigma->0) =     -647.32457569
  Edisp (eV):   -4.71376
  in kB      -0.53148    -0.41047    -0.41286    -0.03525    -0.10078     0.01149
  external pressure =       -0.45 kB  Pullay stress =        0.00 kB
 VOLUME and BASIS-vectors are now :
 -----------------------------------------------------------------------------
  energy-cutoff  :      600.00
  volume of cell :     1422.27
      direct lattice vectors                 reciprocal lattice vectors
    10.381868473 -0.018023227 -0.007020787     0.096349824  0.003827315  0.031651416
    -0.464316705 12.199080584 -0.061700137     0.000166155  0.082155699  0.034794834
    -3.508978365 -4.760635066 11.257312966     0.000061001  0.000452674  0.089041592
  length of vectors
    10.381886492 12.208069627 12.716275815     0.101487679  0.089220328  0.089042763

VASP's OUTCAR for polymorph S457, relaxed in r2SCAN+rVV10
  FREE ENERGIE OF THE ION-ELECTRON SYSTEM (eV)
  ---------------------------------------------------
  free  energy   TOTEN  =      -630.48594402 eV
  energy  without entropy=     -630.48594402  energy(sigma->0) =     -630.48594402
  in kB      -0.49211    -0.49465    -0.44417     0.00395     0.02374     0.01746
  external pressure =       -0.48 kB  Pullay stress =        0.00 kB
 VOLUME and BASIS-vectors are now :
 -----------------------------------------------------------------------------
  energy-cutoff  :      600.00
  volume of cell :     1396.16
      direct lattice vectors                 reciprocal lattice vectors
    10.346188006 -0.061439076 -0.034729546     0.096868132  0.026890837  0.016232838
    -3.424532607 12.081918114  0.421071703     0.000611256  0.081627956  0.037691889
    -0.434886634 -5.083738967 11.016721468     0.000282008 -0.003035142  0.089381653
  length of vectors
    10.346428715 12.564930174 12.140909364     0.101833478  0.089912042  0.089433615

VASP's OUTCAR for polymorph S458, relaxed in r2SCAN+D3(BJ)
  FREE ENERGIE OF THE ION-ELECTRON SYSTEM (eV)
  ---------------------------------------------------
  free  energy   TOTEN  =      -648.65434067 eV
  energy  without entropy=     -648.65434067  energy(sigma->0) =     -648.65434067
 Edisp (eV)   -5.57355
  in kB      -0.38212    -0.36702    -0.34937     0.01496    -0.02116    -0.00325
  external pressure =       -0.37 kB  Pullay stress =        0.00 kB
 VOLUME and BASIS-vectors are now :
 -----------------------------------------------------------------------------
  energy-cutoff  :      600.00
  volume of cell :     1405.78
      direct lattice vectors                 reciprocal lattice vectors
    10.563178913  0.004271580  0.002271693     0.094678851 -0.000062712 -0.048147931
     0.023013561 13.002959467  0.028318032    -0.000021054  0.077007752 -0.046902956
     5.216445341  6.244109524 10.249567560    -0.000020926 -0.000212747  0.097705349
  length of vectors
    10.563180021 13.003010668 13.086399081     0.106218229  0.090166965  0.097705583

VASP's OUTCAR for polymorph S458, relaxed in r2SCAN+D4
  FREE ENERGIE OF THE ION-ELECTRON SYSTEM (eV)
  ---------------------------------------------------
  free  energy   TOTEN  =      -647.85751735 eV
  energy  without entropy=     -647.85751735  energy(sigma->0) =     -647.85751735
  Edisp (eV):   -4.73041
  in kB       0.12891     0.13104     0.09042    -0.00192    -0.06279     0.00785
  external pressure =        0.12 kB  Pullay stress =        0.00 kB
 VOLUME and BASIS-vectors are now :
 -----------------------------------------------------------------------------
  energy-cutoff  :      600.00
  volume of cell :     1417.91
      direct lattice vectors                 reciprocal lattice vectors
    10.570936146  0.005633660  0.006310838     0.094627608  0.000027815 -0.047942105
     0.024700337 13.039854702  0.056318688    -0.000013020  0.076890258 -0.046831262
     5.224968243  6.284396987 10.316631777    -0.000057814 -0.000419762  0.097215841
  length of vectors
    10.570939531 13.039999714 13.161566391     0.106079359  0.090029323  0.097216764

VASP's OUTCAR for polymorph S458, relaxed in r2SCAN+rVV10
  FREE ENERGIE OF THE ION-ELECTRON SYSTEM (eV)
  ---------------------------------------------------
  free  energy   TOTEN  =      -631.01849069 eV
  energy  without entropy=     -631.01849069  energy(sigma->0) =     -631.01849069
  in kB      -0.23172    -0.25309    -0.24316     0.03084    -0.01837     0.03110
  external pressure =       -0.24 kB  Pullay stress =        0.00 kB
 VOLUME and BASIS-vectors are now :
 -----------------------------------------------------------------------------
  energy-cutoff  :      600.00
  volume of cell :     1392.71
      direct lattice vectors                 reciprocal lattice vectors
    10.553261772  0.014532737  0.021023950     0.094660591  0.000027504  0.048592272
    -0.000095765 12.967954398 -0.007153429    -0.000199781  0.077139068  0.046960680
    -5.218597288 -6.204586525 10.169645034    -0.000195835  0.000054204  0.098264426
  length of vectors
    10.553292720 12.967956372 13.005857593     0.106404122  0.090309363  0.098264636

VASP's OUTCAR for AlCl3, relaxed in r2SCAN+D3(BJ)
  FREE ENERGIE OF THE ION-ELECTRON SYSTEM (eV)
  ---------------------------------------------------
  free  energy   TOTEN  =       -64.72326769 eV
  energy  without entropy=      -64.72326769  energy(sigma->0) =      -64.72326769
 Edisp (eV)   -0.81287
  in kB      -0.18488    -0.19550    -0.23126     0.00000     0.00000     0.00422
  external pressure =       -0.20 kB  Pullay stress =        0.00 kB
 VOLUME and BASIS-vectors are now :
 -----------------------------------------------------------------------------
  energy-cutoff  :      600.00
  volume of cell :      176.95
      direct lattice vectors                 reciprocal lattice vectors
     2.960566505 -5.124244467 -0.000077977     0.168888067 -0.097575360  0.055849166
     2.960566505  5.124244467 -0.000077977     0.168888067  0.097575360  0.055849166
    -1.928626485  0.000000000  5.832173064     0.000004516 -0.000000000  0.171464169
  length of vectors
     5.918009411  5.918009411  6.142787866     0.202887307  0.202887307  0.171464169

VASP's OUTCAR for AlCl3, relaxed in r2SCAN+D4
  FREE ENERGIE OF THE ION-ELECTRON SYSTEM (eV)
  ---------------------------------------------------
  free  energy   TOTEN  =       -64.60566962 eV
  energy  without entropy=      -64.60566962  energy(sigma->0) =      -64.60566962
  Edisp (eV):   -0.68867
  in kB      -0.19270    -0.19770    -0.20657     0.00000     0.00000     0.00314
  external pressure =       -0.20 kB  Pullay stress =        0.00 kB
 VOLUME and BASIS-vectors are now :
 -----------------------------------------------------------------------------
  energy-cutoff  :      600.00
  volume of cell :      178.47
      direct lattice vectors                 reciprocal lattice vectors
     2.964375124 -5.131079935  0.000448273     0.168661220 -0.097445373  0.055489225
     2.964375124  5.131079935  0.000448273     0.168661220  0.097445373  0.055489225
    -1.930074661  0.000000000  5.866521770    -0.000025775 -0.000000000  0.170450275
  length of vectors
     5.925833391  5.925833391  6.175861549     0.202537064  0.202537064  0.170450277

VASP's OUTCAR for AlBiCl6, relaxed in r2SCAN+D3(BJ)
  FREE ENERGIE OF THE ION-ELECTRON SYSTEM (eV)
  ---------------------------------------------------
  free  energy   TOTEN  =      -227.74604710 eV
  energy  without entropy=     -227.74604710  energy(sigma->0) =     -227.74604710
 Edisp (eV)   -1.55773
  in kB      -0.36402    -0.39421    -0.32830    -0.00999    -0.01407    -0.02399
  external pressure =       -0.36 kB  Pullay stress =        0.00 kB
 VOLUME and BASIS-vectors are now :
 -----------------------------------------------------------------------------
  energy-cutoff  :      600.00
  volume of cell :      445.33
      direct lattice vectors                 reciprocal lattice vectors
     7.238647110  0.018751306 -0.001431255     0.138090595  0.025033550  0.040871899
    -1.300880507  7.182319370 -0.003904639    -0.000352124  0.139190219  0.042687631
    -2.057588480 -2.631535552  8.563592733     0.000022919  0.000067649  0.116799714
  length of vectors
     7.238671539  7.299179192  9.192049294     0.146171828  0.145589405  0.116799735

VASP's OUTCAR for AlBiCl6, relaxed in r2SCAN+D4
  FREE ENERGIE OF THE ION-ELECTRON SYSTEM (eV)
  ---------------------------------------------------
  free  energy   TOTEN  =      -227.52806773 eV
  energy  without entropy=     -227.52806773  energy(sigma->0) =     -227.52806773
  Edisp (eV):   -1.32553
  in kB      -0.27192    -0.29738    -0.28233     0.03590    -0.02579    -0.00540
  external pressure =       -0.28 kB  Pullay stress =        0.00 kB
 VOLUME and BASIS-vectors are now :
 -----------------------------------------------------------------------------
  energy-cutoff  :      600.00
  volume of cell :      449.65
      direct lattice vectors                 reciprocal lattice vectors
     7.269800676  0.029302867  0.003423730     0.137436401  0.024757289  0.040685673
    -1.296098882  7.202568547 -0.004544721    -0.000579373  0.138761972  0.042585842
    -2.064474525 -2.642318200  8.581659253    -0.000055138  0.000063609  0.116533903
  length of vectors
     7.269860538  7.318257077  9.213510518     0.145454501  0.145150868  0.116533933

VASP's OUTCAR for Al2Cl6 gas, relaxed in r2SCAN+D3(BJ)
  FREE ENERGIE OF THE ION-ELECTRON SYSTEM (eV)
  ---------------------------------------------------
  free  energy   TOTEN  =       -63.39053316 eV
  energy  without entropy=      -63.39053316  energy(sigma->0) =      -63.39053316
 Edisp (eV)   -0.14117
  in kB      -0.00785    -0.00841    -0.01286     0.00100     0.00204     0.00137
  external pressure =       -0.01 kB  Pullay stress =        0.00 kB
 VOLUME and BASIS-vectors are now :
 -----------------------------------------------------------------------------
  energy-cutoff  :      600.00
  volume of cell :     3959.07
      direct lattice vectors                 reciprocal lattice vectors
    14.631540000  0.000000000  0.000000000     0.068345506 -0.000000000 -0.000000000
     0.000000000 16.386650000  0.000000000     0.000000000  0.061025286 -0.000000000
     0.000000000  0.000000000 16.512510000     0.000000000 -0.000000000  0.060560145
  length of vectors
    14.631540000 16.386650000 16.512510000     0.068345506  0.061025286  0.060560145

VASP's OUTCAR for Al2Cl6 gas, relaxed in r2SCAN+D4
  FREE ENERGIE OF THE ION-ELECTRON SYSTEM (eV)
  ---------------------------------------------------
  free  energy   TOTEN  =       -63.37167575 eV
  energy  without entropy=      -63.37167575  energy(sigma->0) =      -63.37167575
  Edisp (eV):   -0.12230
  in kB      -0.00764    -0.00852    -0.01288     0.00089     0.00216     0.00138
  external pressure =       -0.01 kB  Pullay stress =        0.00 kB
 VOLUME and BASIS-vectors are now :
 -----------------------------------------------------------------------------
  energy-cutoff  :      600.00
  volume of cell :     3959.07
      direct lattice vectors                 reciprocal lattice vectors
    14.631540000 -0.000000000  0.000000000     0.068345506 -0.000000000 -0.000000000
     0.000000000 16.386650000  0.000000000     0.000000000  0.061025286 -0.000000000
     0.000000000  0.000000000 16.512510000    -0.000000000 -0.000000000  0.060560145
  length of vectors
    14.631540000 16.386650000 16.512510000     0.068345506  0.061025286  0.060560145

VASP's OUTCAR for Al2Cl6 gas, relaxed in r2SCAN+rVV10
  FREE ENERGIE OF THE ION-ELECTRON SYSTEM (eV)
  ---------------------------------------------------
  free  energy   TOTEN  =       -61.0981439421 eV
  energy  without entropy=      -61.0981439421  energy(sigma->0) =      -61.09814394
  in kB       -0.0145618     -0.0106455     -0.0154865      0.0029516      0.0002868      0.0002222
  external PRESSURE =      -0.0135646 kB  Pullay stress =       0.0000000 kB
 VOLUME and BASIS-vectors are now :
 -----------------------------------------------------------------------------
  energy-cutoff  :      600.00
  volume of cell :     3959.07
      direct lattice vectors                 reciprocal lattice vectors
    14.631540000  0.000000000  0.000000000     0.068345506 -0.000000000 -0.000000000
     0.000000000 16.386650000  0.000000000     0.000000000  0.061025286 -0.000000000
     0.000000000  0.000000000 16.512510000     0.000000000 -0.000000000  0.060560145
  length of vectors
    14.631540000 16.386650000 16.512510000     0.068345506  0.061025286  0.060560145

VASP's OUTCAR for BiCl3, relaxed in r2SCAN+D3(BJ)
  FREE ENERGIE OF THE ION-ELECTRON SYSTEM (eV)
  ---------------------------------------------------
  free  energy   TOTEN  =      -326.01737237 eV
  energy  without entropy=     -326.01737237  energy(sigma->0) =     -326.01737237
 Edisp (eV)   -1.95969
  in kB      -0.62959    -0.85313    -0.59242     0.00000     0.00000     0.00000
  external pressure =       -0.69 kB  Pullay stress =        0.00 kB
 VOLUME and BASIS-vectors are now :
 -----------------------------------------------------------------------------
  energy-cutoff  :      600.00
  volume of cell :      421.02
      direct lattice vectors                 reciprocal lattice vectors
     0.000000000  0.000000000  6.286721237     0.000000000  0.000000000  0.159065427
     7.557016500  0.000000000  0.000000000     0.132327354  0.000000000  0.000000000
     0.000000000  8.861871197  0.000000000     0.000000000  0.112842985  0.000000000
  length of vectors
     6.286721237  7.557016500  8.861871197     0.159065427  0.132327354  0.112842985

VASP's OUTCAR for BiCl3, relaxed in r2SCAN+D4
  FREE ENERGIE OF THE ION-ELECTRON SYSTEM (eV)
  ---------------------------------------------------
  free  energy   TOTEN  =      -325.71762511 eV
  energy  without entropy=     -325.71762511  energy(sigma->0) =     -325.71762511
  Edisp (eV):   -1.63731
  in kB      -0.76529    -1.00218    -0.68953     0.00000     0.00000    -0.00000
  external pressure =       -0.82 kB  Pullay stress =        0.00 kB
 VOLUME and BASIS-vectors are now :
 -----------------------------------------------------------------------------
  energy-cutoff  :      600.00
  volume of cell :      426.63
      direct lattice vectors                 reciprocal lattice vectors
     0.000000000  0.000000000  6.315270975     0.000000000  0.000000000  0.158346333
     7.593918760  0.000000000  0.000000000     0.131684316  0.000000000  0.000000000
     0.000000000  8.895932102  0.000000000     0.000000000  0.112410930  0.000000000
  length of vectors
     6.315270975  7.593918760  8.895932102     0.158346333  0.131684316  0.112410930

VASP's OUTCAR for BiCl3, relaxed in r2SCAN+rVV10
  FREE ENERGIE OF THE ION-ELECTRON SYSTEM (eV)
  ---------------------------------------------------
  free  energy   TOTEN  =      -319.5606013223 eV
  energy  without entropy=     -319.5606013223  energy(sigma->0) =     -319.56060132
  in kB       -0.1709556     -0.5658826     -0.3318182      0.0000000      0.0000000     -0.0000000
  external PRESSURE =      -0.3562188 kB  Pullay stress =       0.0000000 kB
 VOLUME and BASIS-vectors are now :
 -----------------------------------------------------------------------------
  energy-cutoff  :      600.00
  volume of cell :      415.76
      direct lattice vectors                 reciprocal lattice vectors
     0.000000000  0.000000000  6.255699291     0.000000000  0.000000000  0.159854231
     7.512830709  0.000000000  0.000000000     0.133105621  0.000000000  0.000000000
     0.000000000  8.846396848  0.000000000     0.000000000  0.113040373  0.000000000
  length of vectors
     6.255699291  7.512830709  8.846396848     0.159854231  0.133105621  0.113040373

VASP's OUTCAR for BiCl3 gas, relaxed in r2SCAN+D3(BJ)
  FREE ENERGIE OF THE ION-ELECTRON SYSTEM (eV)
  ---------------------------------------------------
  free  energy   TOTEN  =       -80.22227411 eV
  energy  without entropy=      -80.22227411  energy(sigma->0) =      -80.22227411
 Edisp (eV)   -0.04565
  in kB      -0.03266    -0.02978    -0.03225    -0.00289     0.00197    -0.00290
  external pressure =       -0.03 kB  Pullay stress =        0.00 kB
 VOLUME and BASIS-vectors are now :
 -----------------------------------------------------------------------------
  energy-cutoff  :      600.00
  volume of cell :     2737.21
      direct lattice vectors                 reciprocal lattice vectors
    13.432710000  0.000000000  0.000000000     0.074445142 -0.000000000 -0.000000000
     0.000000000 14.270920000  0.000000000     0.000000000  0.070072567 -0.000000000
     0.000000000  0.000000000 14.278840000     0.000000000 -0.000000000  0.070033700
  length of vectors
    13.432710000 14.270920000 14.278840000     0.074445142  0.070072567  0.070033700

VASP's OUTCAR for BiCl3 gas, relaxed in r2SCAN+D4
  FREE ENERGIE OF THE ION-ELECTRON SYSTEM (eV)
  ---------------------------------------------------
  free  energy   TOTEN  =       -80.21636533 eV
  energy  without entropy=      -80.21636533  energy(sigma->0) =      -80.21636533
  Edisp (eV):   -0.03974
  in kB      -0.03264    -0.02981    -0.03221    -0.00292     0.00199    -0.00293
  external pressure =       -0.03 kB  Pullay stress =        0.00 kB
 VOLUME and BASIS-vectors are now :
 -----------------------------------------------------------------------------
  energy-cutoff  :      600.00
  volume of cell :     2737.21
      direct lattice vectors                 reciprocal lattice vectors
    13.432710000  0.000000000  0.000000000     0.074445142 -0.000000000 -0.000000000
     0.000000000 14.270920000  0.000000000     0.000000000  0.070072567 -0.000000000
     0.000000000  0.000000000 14.278840000     0.000000000 -0.000000000  0.070033700
  length of vectors
    13.432710000 14.270920000 14.278840000     0.074445142  0.070072567  0.070033700

VASP's OUTCAR for BiCl3 gas, relaxed in r2SCAN+rVV10
  FREE ENERGIE OF THE ION-ELECTRON SYSTEM (eV)
  ---------------------------------------------------
  free  energy   TOTEN  =       -78.5394951285 eV
  energy  without entropy=      -78.5394951285  energy(sigma->0) =      -78.53949513
  in kB       -0.0349350     -0.0303978     -0.0346221     -0.0014378     -0.0014607      0.0005477
  external PRESSURE =      -0.0333183 kB  Pullay stress =       0.0000000 kB
 VOLUME and BASIS-vectors are now :
 -----------------------------------------------------------------------------
  energy-cutoff  :      600.00
  volume of cell :     2737.21
      direct lattice vectors                 reciprocal lattice vectors
    13.432710000  0.000000000 -0.000000000     0.074445142 -0.000000000 -0.000000000
     0.000000000 14.270920000  0.000000000    -0.000000000  0.070072567 -0.000000000
     0.000000000  0.000000000 14.278840000     0.000000000 -0.000000000  0.070033700
  length of vectors
    13.432710000 14.270920000 14.278840000     0.074445142  0.070072567  0.070033700

VASP's OUTCAR for AlCl3 gas, relaxed in r2SCAN+D3(BJ)
  FREE ENERGIE OF THE ION-ELECTRON SYSTEM (eV)
  ---------------------------------------------------
  free  energy   TOTEN  =       -30.98605230 eV
  energy  without entropy=      -30.98605230  energy(sigma->0) =      -30.98605230
 Edisp (eV)   -0.03590
  in kB      -0.00630    -0.00540    -0.00761    -0.00024    -0.00013    -0.00030
  external pressure =       -0.01 kB  Pullay stress =        0.00 kB
 VOLUME and BASIS-vectors are now :
 -----------------------------------------------------------------------------
  energy-cutoff  :      600.00
  volume of cell :     2776.86
      direct lattice vectors                 reciprocal lattice vectors
    13.853440000  0.000000000 -0.000000000     0.072184237 -0.000000000 -0.000000000
     0.000000000 13.979480000 -0.000000000    -0.000000000  0.071533419 -0.000000000
     0.000000000  0.000000000 14.338530000     0.000000000  0.000000000  0.069742156
  length of vectors
    13.853440000 13.979480000 14.338530000     0.072184237  0.071533419  0.069742156

VASP's OUTCAR for AlCl3 gas, relaxed in r2SCAN+D4
  FREE ENERGIE OF THE ION-ELECTRON SYSTEM (eV)
  ---------------------------------------------------
  free  energy   TOTEN  =       -30.98187564 eV
  energy  without entropy=      -30.98187564  energy(sigma->0) =      -30.98187564
  Edisp (eV):   -0.03172
  in kB      -0.00623    -0.00529    -0.00767    -0.00025    -0.00012    -0.00030
  external pressure =       -0.01 kB  Pullay stress =        0.00 kB
 VOLUME and BASIS-vectors are now :
 -----------------------------------------------------------------------------
  energy-cutoff  :      600.00
  volume of cell :     2776.86
      direct lattice vectors                 reciprocal lattice vectors
    13.853440000  0.000000000 -0.000000000     0.072184237 -0.000000000 -0.000000000
     0.000000000 13.979480000 -0.000000000    -0.000000000  0.071533419 -0.000000000
     0.000000000  0.000000000 14.338530000     0.000000000  0.000000000  0.069742156
  length of vectors
    13.853440000 13.979480000 14.338530000     0.072184237  0.071533419  0.069742156

VASP's OUTCAR for AlCl3 gas, relaxed in r2SCAN+rVV10
  FREE ENERGIE OF THE ION-ELECTRON SYSTEM (eV)
  ---------------------------------------------------
  free  energy   TOTEN  =       -29.8270640310 eV
  energy  without entropy=      -29.8270640310  energy(sigma->0) =      -29.82706403
  in kB       -0.0089004     -0.0074302     -0.0118157      0.0020700     -0.0007676     -0.0006918
  external PRESSURE =      -0.0093821 kB  Pullay stress =       0.0000000 kB
 VOLUME and BASIS-vectors are now :
 -----------------------------------------------------------------------------
  energy-cutoff  :      600.00
  volume of cell :     2776.86
      direct lattice vectors                 reciprocal lattice vectors
    13.853440000  0.000000000  0.000000000     0.072184237 -0.000000000 -0.000000000
     0.000000000 13.979480000 -0.000000000     0.000000000  0.071533419  0.000000000
     0.000000000 -0.000000000 14.338530000     0.000000000  0.000000000  0.069742156
  length of vectors
    13.853440000 13.979480000 14.338530000     0.072184237  0.071533419  0.069742156
